# Phonons of Fe2SiSe4 in DFT: Fe3Si4Se12F

Calculated with VASP (r²SCAN+rVV10) and phonopy.

## The displacements

| Run | Atom | Displacement (Å) | Energy above the undisplaced cell (meV) | Restoring force over displacement (eV/Å²) | Electronic steps |
| --- | --- | --- | --- | --- | --- |
| 1 | Si 1 | 0.0000 0.0156 0.0125 | 2.79 | 14.083 | 5 |
| 2 | Si 1 | 0.0200 0.0000 0.0000 | 2.77 | 13.177 | 50 |
| 3 | Fe 9 | 0.0000 0.0156 0.0125 | 0.82 | 3.565 | 5 |
| 4 | Fe 9 | 0.0200 0.0000 0.0000 | 1.24 | 4.683 | 50 |
| 5 | Fe 17 | 0.0000 0.0156 0.0125 | 1.12 | 5.233 | 51 |
| 6 | Fe 17 | 0.0000 −0.0156 0.0125 | 0.84 | 4.029 | 5 |
| 7 | Fe 17 | 0.0200 0.0000 0.0000 | 0.79 | 4.114 | 5 |
| 8 | Se 25 | 0.0000 0.0156 0.0125 | 1.68 | 8.873 | 5 |
| 9 | Se 25 | 0.0200 0.0000 0.0000 | 1.38 | 5.578 | 53 |
| 10 | Se 33 | 0.0000 0.0156 0.0125 | 1.43 | 5.712 | 50 |
| 11 | Se 33 | 0.0200 0.0000 0.0000 | 2.21 | 13.080 | 5 |
| 12 | Se 41 | 0.0000 0.0156 0.0125 | 1.46 | 7.845 | 5 |
| 13 | Se 41 | 0.0000 −0.0156 0.0125 | 2.48 | 9.278 | 48 |
| 14 | Se 41 | 0.0200 0.0000 0.0000 | 1.35 | 6.448 | 51 |
| 15 | Si 1 | 0.0000 −0.0156 −0.0125 | 2.97 | 14.272 | 5 |
| 16 | Si 1 | −0.0200 0.0000 0.0000 | 2.81 | 13.819 | 50 |
| 17 | Fe 9 | 0.0000 −0.0156 −0.0125 | 0.67 | 3.656 | 5 |
| 18 | Fe 9 | −0.0200 0.0000 0.0000 | 0.71 | 4.411 | 48 |
| 19 | Se 25 | 0.0000 −0.0156 −0.0125 | 2.02 | 8.876 | 51 |
| 20 | Se 25 | −0.0200 0.0000 0.0000 | 0.93 | 5.449 | 5 |
| 21 | Se 33 | 0.0000 −0.0156 −0.0125 | 0.92 | 5.334 | 5 |
| 22 | Se 33 | −0.0200 0.0000 0.0000 | 3.04 | 12.870 | 5 |
| 23 | Se 41 | 0.0000 −0.0156 −0.0125 | 1.76 | 7.880 | 5 |
| 24 | Se 41 | 0.0000 0.0156 −0.0125 | 1.44 | 9.680 | 5 |
| 25 | Se 41 | −0.0200 0.0000 0.0000 | 1.37 | 6.441 | 5 |
| 26 | Fe 17 | 0.0000 −0.0156 −0.0125 | 1.04 | 5.229 | 5 |
| 27 | Fe 17 | 0.0000 0.0156 −0.0125 | 0.89 | 4.044 | 52 |
| 28 | Fe 17 | −0.0200 0.0000 0.0000 | 0.82 | 4.103 | 50 |

## The run that the report quotes

```
DAV:  44    -0.786465945056E+03    0.10888E-05   -0.46544E-05 10608   0.993E-02    0.230E-02
DAV:  45    -0.786465926959E+03    0.18096E-04   -0.87710E-05 11752   0.142E-01    0.217E-02
DAV:  46    -0.786465898384E+03    0.28575E-04   -0.17438E-04 12904   0.193E-01    0.184E-02
DAV:  47    -0.786465889576E+03    0.88077E-05   -0.15573E-04 13288   0.155E-01    0.134E-02
DAV:  48    -0.786465893330E+03   -0.37533E-05   -0.66186E-05 11336   0.851E-02    0.115E-02
DAV:  49    -0.786465888425E+03    0.49043E-05   -0.18787E-05  8576   0.480E-02    0.995E-03
DAV:  50    -0.786465890004E+03   -0.15786E-05   -0.11050E-05  8216   0.542E-02
   1 F= -.78646589E+03 E0= -.78646589E+03  d E =-.939518E-16  mag=    63.9999
```

```
  FREE ENERGIE OF THE ION-ELECTRON SYSTEM (eV)
  ---------------------------------------------------
  free  energy   TOTEN  =      -786.46589000 eV

  energy  without entropy=     -786.46589000  energy(sigma->0) =     -786.46589000
 POSITION                                       TOTAL-FORCE (eV/Angst)
 -----------------------------------------------------------------------------------
      7.59247      1.88864      2.46050         0.275764      0.000000      0.015249
      7.61247      1.88864      8.53260         0.000579     -0.000000      0.006102
     11.85360      5.66592      5.49655        -0.001131     -0.001010      0.009000
     11.85360     -1.88864      5.49655        -0.001131      0.001010      0.009000
      5.36491     -1.88864      9.68369         0.005439     -0.001392     -0.007415
      5.36491     -1.88864      3.61159         0.005439      0.001392     -0.007415
      1.12378     -5.66592      6.64764        -0.003549     -0.000000     -0.008528
      1.12378      1.88864      6.64764        -0.001515      0.000000     -0.008911
      3.45531      1.88864      3.07716        -0.024384     -0.000000      0.002450
      3.45531      1.88864      9.14926        -0.013367      0.000000     -0.006348
      3.03338     -1.88864      6.11321         0.011614      0.000157     -0.004285
      3.03338      5.66592      6.11321         0.011614     -0.000157     -0.004285
      9.52207     -1.88864      9.06703         0.008871     -0.004946      0.000628
      9.52207     -1.88864      2.99493         0.008871      0.004946      0.000628
      9.94400      1.88864      6.03098        -0.008181     -0.000000      0.004780
      9.94400     -5.66592      6.03098        -0.021175      0.000000      0.016575
      0.00000      3.77728      3.03605        -0.002092      0.000087      0.000332
      0.00000     -3.77728      3.03605        -0.001369      0.000462     -0.000071
      6.48869      3.77728      6.07210         0.003630     -0.002976     -0.000017
      6.48869     -3.77728      6.07210         0.015105      0.013782     -0.006912
      0.00000      0.00000      3.03605        -0.002092     -0.000087      0.000332
      0.00000     -0.00000      9.10814        -0.001369     -0.000462     -0.000071
      6.48869      0.00000      0.00000         0.015105     -0.013782     -0.006912
      6.48869      0.00000      6.07210         0.003630      0.002976     -0.000017
      1.17570      1.88864      4.38297        -0.007550     -0.000000      0.016256
      1.17570      1.88864     10.45507        -0.007796     -0.000000      0.015965
      5.31299     -1.88864      7.41902         0.006406     -0.000891      0.015758
      5.31299      5.66592      7.41902         0.006406      0.000891      0.015758
     11.80168     -1.88864      7.76122         0.008953     -0.000985     -0.016109
     11.80168     -1.88864      1.68912         0.008953      0.000985     -0.016109
      7.66439      1.88864      4.72517        -0.031503      0.000000     -0.020754
      7.66439     -5.66592      4.72517        -0.010747      0.000000     -0.015457
     12.00214     -5.66592      7.56860         0.022298     -0.000000     -0.016340
     12.00214      1.88864      7.56860         0.021356     -0.000000     -0.015784
      7.46393     -1.88864     10.60465        -0.024509     -0.000458     -0.017231
      7.46393     -1.88864      4.53255        -0.024509      0.000458     -0.017231
      0.97524      5.66592      4.57559        -0.019856      0.000167      0.015984
      0.97524     -1.88864      4.57559        -0.019856     -0.000167      0.015984
      5.51345      1.88864      1.53954        -0.137266      0.000000     -0.034125
      5.51345      1.88864      7.61164         0.017527     -0.000000      0.019096
      2.17815      0.09193      1.54070         0.006886      0.022145     -0.015354
      2.17815      0.09193      7.61280         0.004774      0.021436     -0.015261
      4.31054     -0.09193     10.64885        -0.004301     -0.019544     -0.013880
      4.31054     -0.09193      4.57675        -0.005440     -0.020558     -0.017154
     10.79923      3.86921      4.53139        -0.003975      0.021784      0.015296
     10.79923     -3.68535      4.53139        -0.003666      0.021768      0.015342
      8.66684     -3.86921      7.56744        -0.043900     -0.073810      0.041531
      8.66684      3.68535      7.56744         0.003315     -0.024558      0.014703
     10.79923     -0.09193     10.60349        -0.003666     -0.021768      0.015342
     10.79923     -0.09193      4.53139        -0.003975     -0.021784      0.015296
      8.66684      0.09193      1.49534        -0.043900      0.073810      0.041531
      8.66684      0.09193      7.56744         0.003315      0.024558      0.014703
      2.17815     -3.86921      7.61280         0.006886     -0.022145     -0.015354
      2.17815      3.68535      7.61280         0.004774     -0.021436     -0.015261
      4.31054      3.86921      4.57675        -0.005440      0.020558     -0.017154
      4.31054     -3.68535      4.57675        -0.004301      0.019544     -0.013880
 -----------------------------------------------------------------------------------
    total drift:                                0.000178      0.000000     -0.000042
```

## Frequencies at the wave vectors that the supercell holds, in THz

(0.500, 0.500, 0.000): 2.02 2.02 2.13 2.13 2.15 2.15 2.19 2.19 2.28 2.28 2.49 2.49 2.56 2.56 2.65 2.65 2.68 2.68 2.89 2.89 2.99 2.99 3.17 3.17 3.44 3.44 3.65 3.65 3.78 3.78 3.90 3.90 3.93 3.93 4.05 4.05 4.24 4.24 4.25 4.25 4.43 4.43 4.52 4.52 4.68 4.68 4.68 4.68 4.84 4.84 4.99 4.99 4.99 4.99 5.13 5.13 5.29 5.29 5.44 5.44 5.52 5.52 5.72 5.72 5.75 5.75 5.82 5.82 6.94 6.94 7.00 7.00 11.69 11.69 11.71 11.71 11.83 11.83 11.99 11.99 12.92 12.92 13.01 13.01

Further known sources of error: the electrons' incomplete convergence; the phonons' missing dipole–dipole term.
